# The filling of voids for S5: MgAlAt5

Its self-consistent runs, the preliminary ones and those for corrections included. Energies and band edges depend on the cutoff and k-points, and different programs and functionals share no zero
| Program | Functional | Cutoff (eV) | Cell | Å³/atom | k-points | Energy (eV) | Pressure (GPa) | Largest force (eV/Å) |
| --- | --- | --- | --- | --- | --- | --- | --- | --- |
| VASP | r2scan+rvv10 (spin) | 500 | Mg4Al4At20 | 41.187 | 5 | −1246.24857 |  | 0.0343 |
| VASP | r2scan+rvv10 | 600 | Mg4Al4At20 | 41.128 | 3 | −1246.02013 | −0.010 | 0.0371 |
| VASP | r2scan+rvv10 (spin) | 500 | Mg4Al4At20H1 | 40.120 | 5 | −1247.21449 |  | 0.5467 |
| VASP | r2scan+rvv10 (spin) | 600 | Mg4Al4At20H1 | 39.845 | 5 | −1247.62853 | −0.019 | 0.1314 |
| VASP | r2scan+rvv10 (spin) | 600 | Mg4Al4At20H1 | 39.980 | 5 | −1247.68592 | 0.022 | 0.0305 |
| VASP | r2scan+rvv10 (spin) | 500 | Mg4Al4At20H1 | 40.137 | 5 | −1247.21641 |  | 0.6397 |
| VASP | r2scan+rvv10 (spin) | 600 | Mg4Al4At20H1 | 40.110 | 5 | −1247.69327 | −0.014 | 0.0523 |
| VASP | r2scan+rvv10 (spin) | 600 | Mg4Al4At20H1 | 40.072 | 5 | −1247.70030 | −0.016 | 0.0347 |
| VASP | r2scan+rvv10 (spin) | 500 | Mg4Al4At20H1 | 40.072 | 5 | −1247.67722 |  | 0.0378 |
| VASP | r2scan+rvv10 (spin) | 600 | Mg4Al4At20H1 | 39.975 | 6 | −1247.71552 | 0.022 | 0.0532 |
| VASP | r2scan+rvv10 (spin) | 600 | Mg4Al4At20H1 | 40.006 | 6 | −1247.79462 | 0.003 | 0.0598 |
| VASP | r2scan+rvv10 (spin) | 600 | Mg4Al4At20H1 | 39.948 | 7 | −1247.80354 | −0.012 | 0.0191 |
| VASP | r2scan+rvv10 | 500 | Mg4Al4At20H1 | 39.948 | 5 | −1247.55346 |  | 0.1749 |
| VASP | r2scan+rvv10 (spin) | 500 | Mg4Al4At20H1 | 39.948 | 5 | −1247.77678 |  | 0.0211 |
| VASP | r2scan+rvv10 (spin) | 600 | Mg4Al4At20H1 | 40.048 | 13 | −1247.81049 | 0.003 | 0.0185 |
| VASP | r2scan+rvv10 | 600 | Mg4Al4At20H1 | 39.870 | 7 | −1247.59564 | −0.004 | 0.0177 |
| VASP | r2scan+rvv10 | 600 | Mg4Al4At20H1 | 39.884 | 13 | −1247.60137 | 0.006 | 0.0173 |
| VASP | r2scan+rvv10 | 600 | Mg4Al4At20H1 | 39.884 | 26 | −1247.59915 | 0.020 | 0.0133 |
| VASP | r2scan+rvv10 (spin) | 500 | H2 | 11.780 | 30 | −6.81535 |  | 0.0908 |
| VASP | r2scan+rvv10 | 600 | H2 | 12.342 | 18 | −6.82594 | −0.005 | 0.0026 |
| VASP | r2scan+rvv10 | 600 | H2 | 92.855 | 18 | −6.81724 | 0.263 | 0.1969 |
| VASP | r2scan+rvv10 | 600 | H2 | 10.027 | 6 | −6.82726 | 0.050 | 0.0306 |
| VASP | r2scan+rvv10 | 600 | H2 | 14.049 | 22 | −6.82511 | −0.004 | 0.0015 |
| VASP | r2scan+rvv10 | 600 | H2 | 12.036 | 18 | −6.82567 | 0.001 | 0.0002 |
| VASP | r2scan+rvv10 | 600 | H2 | 12.036 | 75 | −6.82583 | −0.169 | 0.0001 |
| VASP | r2scan+rvv10 (spin) | 500 | Mg1At2 | 39.475 | 12 | −125.32562 |  | 0.1797 |
| VASP | r2scan+rvv10 | 600 | Mg1At2 | 37.352 | 7 | −125.35246 | 0.014 | 0.0032 |
| VASP | r2scan+rvv10 | 600 | Mg1At2 | 37.352 | 31 | −125.35911 | −0.009 | 0.0014 |
| VASP | r2scan+rvv10 (spin) | 500 | Mg2Al4At16 | 46.344 | 4 | −995.69865 |  | 0.2556 |
| VASP | r2scan+rvv10 | 600 | Mg2Al4At16 | 42.447 | 3 | −995.94344 | −0.004 | 0.0314 |
| VASP | r2scan+rvv10 | 600 | Mg2Al4At16 | 42.228 | 3 | −995.88819 | 0.046 | 0.0269 |
| VASP | r2scan+rvv10 | 600 | Mg2Al4At16 | 42.228 | 9 | −996.05819 | 0.062 | 0.0402 |
| VASP | r2scan+rvv10 (spin) | 500 | H4 | 16.113 | 15 | −13.61795 |  | 0.0800 |
| VASP | r2scan+rvv10 | 600 | H4 | 82.450 | 12 | −13.63370 | 0.179 | 0.0944 |
| VASP | r2scan+rvv10 | 600 | H4 | 442.840 | 6 | −13.63125 | 0.043 | 0.2127 |
| VASP | r2scan+rvv10 | 600 | H4 | 36.303 | 4 | −13.62266 | 0.034 | 0.0969 |
| VASP | r2scan+rvv10 | 600 | H4 | 193.295 | 8 | −13.63226 | 0.082 | 0.1461 |
| VASP | r2scan+rvv10 | 600 | H4 | 37.446 | 3 | −13.64584 | 0.133 | 0.4717 |
| VASP | r2scan+rvv10 (spin) | 500 | Mg1At2 | 39.532 | 8 | −125.32831 |  | 0.1940 |
| VASP | r2scan+rvv10 | 600 | Mg1At2 | 38.584 | 8 | −125.30345 | 0.011 | 0.0401 |
| VASP | r2scan+rvv10 | 600 | Mg1At2 | 38.584 | 28 | −125.35005 | −0.210 | 0.0648 |
| VASP | r2scan+rvv10 (spin) | 500 | Al2H6 | 8.595 | 13 | −34.39254 |  | 0.0650 |
| VASP | r2scan+rvv10 | 600 | Al2H6 | 8.174 | 13 | −34.44717 | 0.029 | 0.0053 |
| VASP | r2scan+rvv10 | 600 | Al2H6 | 8.174 | 44 | −34.44809 | −0.131 | 0.0048 |
| VASP | r2scan+rvv10 (spin) | 500 | Al2H2At8 | 54.326 | 6 | −496.30683 |  | 0.3497 |
| VASP | r2scan+rvv10 | 600 | Al2H2At8 | 43.996 | 4 | −496.62853 | 0.010 | 0.0206 |
| VASP | r2scan+rvv10 | 600 | Al2H2At8 | 43.821 | 5 | −496.68885 | 0.025 | 0.0281 |
| VASP | r2scan+rvv10 | 600 | Al2H2At8 | 43.821 | 20 | −496.71695 | −0.072 | 0.0406 |
| VASP | r2scan+rvv10 (spin) | 600 | Mg4Al4At20H1 | 40.048 | 13 | −1247.81049 | 0.064 | 0.0182 |
